# Searches of neighbouring compositions: MnSn4HN3

DFT here is VASP in r²SCAN+rVV10. “The potential” is a learned interatomic potential.

The lowest states of the two searches for Mn2Sn6HN5, in the potential:
group  atoms  Å³/atom  meV/atom
P1        56    22.41       0.0
P1        56    22.33       7.2
P1        56    22.09       7.8
P1        56    22.14       8.2
P1        56    21.96       9.7
P1        56    22.39      10.0
P1        56    17.18      10.6
P1        56    17.25      10.8
P1        56    17.34      11.2
P1        56    17.31      11.8
P1        56    17.14      12.3
P1        56    17.22      12.6

The lowest of them:
P1; a 5.831, b 8.907, c 24.216, α 93.3, β 91.8, γ 90.9
Mn 0.351 0.220 0.017
Mn 0.831 0.947 0.036
Mn 0.295 0.454 0.946
Mn 0.798 0.250 0.985
Mn 0.611 0.629 0.001
Mn 0.643 0.432 0.086
Mn 0.347 0.897 0.016
Mn 0.004 0.764 0.943
Sn 0.145 0.214 0.690
Sn 0.661 0.568 0.761
Sn 0.650 0.217 0.730
Sn 0.680 0.246 0.854
Sn 0.539 0.468 0.193
Sn 0.606 0.755 0.115
Sn 0.596 0.830 0.238
Sn 0.059 0.216 0.223
Sn 0.116 0.867 0.125
Sn 0.170 0.243 0.812
Sn 0.154 0.551 0.722
Sn 0.025 0.218 0.101
Sn 0.185 0.926 0.856
Sn 0.162 0.903 0.733
Sn 0.182 0.588 0.842
Sn 0.684 0.570 0.883
Sn 0.056 0.537 0.266
Sn 0.059 0.543 0.144
Sn 0.566 0.566 0.307
Sn 0.098 0.891 0.244
Sn 0.536 0.141 0.135
Sn 0.649 0.958 0.908
Sn 0.661 0.902 0.772
Sn 0.563 0.175 0.261
H 0.066 0.949 0.985
H 0.852 0.747 0.007
H 0.192 0.639 0.023
H 0.131 0.187 0.925
N 0.657 0.800 0.607
N 0.155 0.688 0.435
N 0.159 0.918 0.561
N 0.619 0.026 0.414
N 0.561 0.408 0.009
N 0.116 0.266 0.957
N 0.685 0.679 0.605
N 0.089 0.300 0.401
N 0.609 0.925 0.438
N 0.183 0.986 0.525
N 0.602 0.254 0.572
N 0.117 0.180 0.392
N 0.120 0.423 0.542
N 0.597 0.424 0.456
N 0.581 0.054 0.995
N 0.269 0.674 0.988
N 0.699 0.156 0.557
N 0.071 0.758 0.404
N 0.661 0.534 0.474
N 0.177 0.533 0.561
Mn has 1 or 3 H/N at 1.74–2.20 Å; Sn has 0 or 1 N at 2.28 Å; H–N contacts of 1.02–1.03 Å; N–N contacts of 1.10 Å.

The lowest states of the two searches for MnSn6H2N4, in the potential:
group  atoms  Å³/atom  meV/atom
P1        13    17.11       0.0
P1        13    17.12       0.0
P1        26    17.00       2.2
P1        26    17.13       4.2
P1        26    17.11       5.4
P1        13    17.02       5.6
P1        52    17.08       6.6
P21       26    16.99       6.8
P1        26    17.56       7.2
P1        13    17.86      17.9
P1        26    17.47      23.7
P1        13    17.59      24.1

The lowest of them:
P1; a 6.037, b 6.323, c 7.250, α 65.7, β 77.6, γ 61.9
Mn 0.313 0.098 0.562
Sn 0.902 0.054 0.312
Sn 0.631 0.595 0.328
Sn 0.523 0.014 0.947
Sn 0.784 0.579 0.792
Sn 0.267 0.427 0.119
Sn 0.015 0.996 0.931
H 0.129 0.579 0.507
H 0.364 0.647 0.646
N 0.012 0.307 0.354
N 0.505 0.705 0.583
N 0.008 0.721 0.562
N 0.520 0.304 0.358
Mn has 3 N at 2.14–2.15 Å; Sn has 0 to 3 N at 2.05–2.20 Å; H–N contacts of 1.02–1.03 Å.

The lowest states of the two searches for MnSn7HN5, in the potential:
group  atoms  Å³/atom  meV/atom
P1        56    23.75       0.0
P1        56    23.70       0.3
P1        56    23.17       1.0
P1        56    23.26       1.1
P1        56    23.61       2.8
P1        56    23.20       3.6
Cm        42    18.10      30.5
Cm        42    18.09      30.5
Cm        14    18.11      30.6
Pm        14    18.10      30.6
Cm        14    18.11      30.7
P1        56    18.09      31.2

The lowest of them:
P1; a 5.788, b 6.251, c 36.879, α 87.0, β 86.4, γ 90.0
Mn 0.612 0.733 0.541
Mn 0.091 0.502 0.541
Mn 0.611 0.261 0.523
Mn 0.275 0.279 0.466
Sn 0.054 0.966 0.795
Sn 0.894 0.602 0.207
Sn 0.797 0.502 0.456
Sn 0.862 0.659 0.288
Sn 0.563 0.994 0.771
Sn 0.155 0.520 0.622
Sn 0.324 0.889 0.381
Sn 0.088 0.887 0.716
Sn 0.385 0.550 0.229
Sn 0.313 0.770 0.466
Sn 0.355 0.771 0.304
Sn 0.663 0.397 0.611
Sn 0.595 0.772 0.696
Sn 0.825 0.531 0.376
Sn 0.062 0.485 0.782
Sn 0.891 0.094 0.215
Sn 0.826 0.997 0.463
Sn 0.859 0.164 0.295
Sn 0.568 0.491 0.769
Sn 0.111 0.016 0.626
Sn 0.321 0.394 0.391
Sn 0.102 0.392 0.701
Sn 0.383 0.057 0.236
Sn 0.107 0.006 0.548
Sn 0.353 0.286 0.310
Sn 0.613 0.897 0.617
Sn 0.603 0.263 0.698
Sn 0.826 0.033 0.375
H 0.569 0.562 0.871
H 0.584 0.662 0.859
H 0.528 0.095 0.881
H 0.645 0.129 0.885
N 0.116 0.812 0.896
N 0.004 0.689 0.910
N 0.323 0.946 0.132
N 0.508 0.979 0.133
N 0.758 0.453 0.554
N 0.480 0.514 0.950
N 0.525 0.606 0.973
N 0.950 0.686 0.038
N 0.008 0.734 0.009
N 0.287 0.753 0.525
N 0.962 0.191 0.949
N 0.005 0.243 0.976
N 0.450 0.487 0.104
N 0.439 0.519 0.074
N 0.795 0.992 0.522
N 0.488 0.079 0.011
N 0.452 0.030 0.039
N 0.949 0.256 0.098
N 0.936 0.169 0.074
N 0.272 0.264 0.519
Mn has 1 or 3 N at 1.94–2.02 Å; Sn has 0 to 3 N at 2.08–2.18 Å; H–H contacts of 0.74 Å; N–N contacts of 1.10 Å. Some Sn lies among metal atoms, with no anion. Such a cell may have separated into a metal and a compound, so its energy needn't be one phase's.

The lowest states of the two searches for Mn2Sn5H2N4, in the potential:
group  atoms  Å³/atom  meV/atom
P21/m     26    16.44       0.0
P1        26    16.04       6.0
Pc        26    16.22       6.9
P1        26    16.02       7.4
P1        26    16.26       8.7
P1        26    15.95       9.0
P1        13    16.70      17.2
P1        13    17.30      17.7
P1        26    17.09      21.0
P1        26    16.95      22.2
P1        13    16.31      23.4
P1        13    16.42      24.7

The lowest of them:
P21/m; a 8.920, b 5.401, c 8.929, α 90.0, β 96.4, γ 90.0
Mn 4f 0.839 0.490 0.985
Sn 2e 0.389 0.250 0.547
Sn 2e 0.525 0.750 0.094
Sn 2e 0.975 0.750 0.666
Sn 2e 0.370 0.750 0.754
Sn 2e 0.272 0.750 0.374
H 2e 0.709 0.750 0.769
H 2e 0.974 0.750 0.204
N 2e 0.971 0.750 0.089
N 2e 0.703 0.250 0.867
N 2e 0.814 0.750 0.828
N 2e 0.841 0.250 0.157
Mn has 5 N at 1.98–2.29 Å; Sn has 0 to 2 N at 2.11–2.18 Å; H–N contacts of 1.02 Å; Mn–Mn contacts of 2.59 Å.

The lowest states of the two searches for Mn3Sn7H2N6, in the potential:
group  atoms  Å³/atom  meV/atom
Pm        36    17.34       0.0
Pm        18    17.37       0.9
Cm        18    17.79       1.1
Pm        18    17.39       1.1
P1        18    17.38       1.4
Pm        18    17.80       1.6
P1        18    18.33      24.7
P1        18    17.42      71.6
P1        18    18.00      74.9
P1        36    17.27      75.6
P1        36    17.91      75.6
P1        36    17.29      76.8

The lowest of them:
P1; a 6.698, b 6.781, c 16.243, α 78.9, β 78.1, γ 60.4
Mn 0.596 0.066 0.760
Mn 0.946 0.889 0.240
Mn 0.029 0.457 0.005
Mn 0.096 0.066 0.760
Mn 0.446 0.889 0.240
Mn 0.529 0.457 0.006
Sn 0.005 0.945 0.065
Sn 0.228 0.661 0.405
Sn 0.719 0.181 0.403
Sn 0.479 0.453 0.608
Sn 0.993 0.926 0.606
Sn 0.080 0.553 0.807
Sn 0.957 0.403 0.205
Sn 0.505 0.945 0.065
Sn 0.728 0.662 0.405
Sn 0.219 0.181 0.403
Sn 0.979 0.453 0.608
Sn 0.493 0.927 0.606
Sn 0.580 0.553 0.807
Sn 0.457 0.403 0.206
H 0.848 0.884 0.941
H 0.930 0.228 0.930
H 0.348 0.883 0.941
H 0.432 0.228 0.930
N 0.276 0.698 0.272
N 0.764 0.225 0.269
N 0.431 0.413 0.743
N 0.944 0.888 0.743
N 0.883 0.262 0.992
N 0.854 0.810 0.003
N 0.776 0.699 0.272
N 0.264 0.225 0.269
N 0.931 0.413 0.743
N 0.444 0.888 0.743
N 0.383 0.262 0.992
N 0.354 0.810 0.003
Mn has 3 N at 2.01–2.08 Å; Sn has 1 or 3 N at 2.08–2.17 Å; H–N contacts of 1.02 Å.

The lowest states of the two searches for MnSn9H2N6, in the potential:
group  atoms  Å³/atom  meV/atom
P1        36    25.49       0.0
P1        36    25.10       2.1
P1        36    24.24       2.3
P1        36    25.10       3.4
P1        36    25.08       3.4
P1        36    25.37       7.6
P1        36    22.96      21.8
P1        36    22.75      22.0
P1        36    22.85      22.4
P1        36    22.81      23.0
P1        36    22.42      23.5
P1        36    23.43      23.9

The lowest of them:
P1; a 6.123, b 6.963, c 23.956, α 89.5, β 89.9, γ 64.0
Mn 0.725 0.908 0.510
Mn 0.223 0.908 0.510
Sn 0.854 0.146 0.702
Sn 0.109 0.639 0.443
Sn 0.342 0.171 0.581
Sn 0.360 0.139 0.324
Sn 0.086 0.685 0.322
Sn 0.225 0.410 0.227
Sn 0.600 0.655 0.703
Sn 0.106 0.643 0.582
Sn 0.839 0.179 0.443
Sn 0.353 0.147 0.702
Sn 0.610 0.637 0.444
Sn 0.841 0.172 0.581
Sn 0.859 0.141 0.322
Sn 0.586 0.686 0.324
Sn 0.719 0.423 0.226
Sn 0.100 0.654 0.703
Sn 0.605 0.643 0.582
Sn 0.338 0.181 0.444
H 0.741 0.766 0.876
H 0.832 0.748 0.853
H 0.119 0.018 0.845
H 0.252 0.949 0.842
N 0.763 0.715 0.055
N 0.096 0.957 0.131
N 0.592 0.310 0.851
N 0.906 0.618 0.085
N 0.396 0.415 0.850
N 0.291 0.903 0.139
N 0.375 0.727 0.956
N 0.461 0.235 0.068
N 0.093 0.333 0.956
N 0.239 0.757 0.989
N 0.939 0.293 0.959
N 0.578 0.316 0.069
H–H contacts of 0.74 Å; N–N contacts of 1.10 Å.
